# A search for the voltage window for F2-1: Mn2Zn3Cu2Ni2Cl18

Its self-consistent runs, the preliminary ones and those for corrections included. Energies and band edges depend on the cutoff and k-points, and different programs and functionals share no zero
| Program | Functional | Cutoff (eV) | Cell | Å³/atom | k-points | Energy (eV) | Pressure (GPa) | Largest force (eV/Å) |
| --- | --- | --- | --- | --- | --- | --- | --- | --- |
| VASP | r2scan+rvv10 (spin) | 500 | Cu1Cl2 | 23.128 | 25 | −24.36504 |  | 0.0871 |
| VASP | r2scan+rvv10 (spin) | 600 | Cu1Cl2 | 21.178 | 25 | −24.38651 | 0.010 | 0.0034 |
| VASP | r2scan+rvv10 (spin) | 600 | Cu1Cl2 | 21.162 | 25 | −24.38641 | 0.023 | 0.0008 |
| VASP | r2scan+rvv10 (spin) | 600 | Cu1Cl2 | 21.162 | 138 | −24.38654 | 0.097 | 0.0012 |
| VASP | r2scan+rvv10 | 500 | Cu1Cl2 | 21.162 | 41 | −24.13632 |  | 0.0253 |
| VASP | r2scan+rvv10 (spin) | 500 | Cu1Cl2 | 21.162 | 41 | −24.38835 |  | 0.0020 |
| VASP | r2scan+rvv10 (spin) | 500 | Cu2Cl4 | 21.162 | 34 | −48.74661 |  | 0.0020 |
| VASP | r2scan+rvv10 (spin) | 500 | Cu2Cl4 | 21.162 | 25 | −48.77505 |  | 0.0049 |
| VASP | r2scan+rvv10 (spin) | 500 | Cu2Cl4 | 21.162 | 32 | −48.78575 |  | 0.0073 |
| VASP | r2scan+rvv10 (spin) | 500 | Cu1Cl2 | 21.162 | 60 | −24.38833 |  | 0.0021 |
| VASP | r2scan+rvv10 (spin) | 500 | Cu2Cl4 | 21.162 | 37 | −48.75330 |  | 0.0093 |
| VASP | r2scan+rvv10 (spin) | 500 | Cu1Cl2 | 21.162 | 46 | −24.38836 |  | 0.0016 |
| VASP | r2scan+rvv10 (spin) | 600 | Cu2Cl4 | 21.162 | 58 | −48.78255 | 0.056 | 0.0100 |
| VASP | r2scan+rvv10 (spin) | 500 | Mn1Cl2 | 24.195 | 10 | −32.47869 |  | 0.0380 |
| VASP | r2scan+rvv10 (spin) | 600 | Mn1Cl2 | 22.569 | 8 | −32.50898 | 0.082 | 0.0157 |
| VASP | r2scan+rvv10 (spin) | 600 | Mn1Cl2 | 22.554 | 8 | −32.50902 | −0.001 | 0.0007 |
| VASP | r2scan+rvv10 (spin) | 500 | Mn2Cl4 | 22.554 | 13 | −64.99448 |  | 0.0136 |
| VASP | r2scan+rvv10 (spin) | 500 | Mn1Cl2 | 22.554 | 10 | −32.49601 |  | 0.0039 |
| VASP | r2scan+rvv10 (spin) | 500 | Mn2Cl4 | 22.554 | 8 | −64.99305 |  | 0.0037 |
| VASP | r2scan+rvv10 (spin) | 500 | Mn1Cl2 | 22.554 | 16 | −32.49589 |  | 0.0043 |
| VASP | r2scan+rvv10 (spin) | 500 | Mn2Cl4 | 22.554 | 21 | −64.99572 |  | 0.0138 |
| VASP | r2scan+rvv10 (spin) | 500 | Mn1Cl2 | 22.554 | 20 | −32.49610 |  | 0.0046 |
| VASP | r2scan+rvv10 (spin) | 500 | Mn4Cl8 | 22.554 | 13 | −129.99319 |  | 0.0294 |
| VASP | r2scan+rvv10 (spin) | 600 | Mn1Cl2 | 22.554 | 40 | −32.50901 | 0.148 | 0.0009 |
| VASP | r2scan+rvv10 (spin) | 500 | Ni1Cl2 | 21.144 | 12 | −27.15628 |  | 0.0125 |
| VASP | r2scan+rvv10 (spin) | 600 | Ni1Cl2 | 19.672 | 8 | −27.21132 | −0.010 | 0.0004 |
| VASP | r2scan+rvv10 | 500 | Ni1Cl2 | 19.672 | 12 | −25.72773 |  | 0.2777 |
| VASP | r2scan+rvv10 (spin) | 500 | Ni1Cl2 | 19.672 | 12 | −27.17567 |  | 0.0002 |
| VASP | r2scan+rvv10 (spin) | 500 | Ni2Cl4 | 19.672 | 18 | −54.31034 |  | 0.0279 |
| VASP | r2scan+rvv10 (spin) | 500 | Ni1Cl2 | 19.672 | 14 | −27.17697 |  | 0.0002 |
| VASP | r2scan+rvv10 (spin) | 500 | Ni2Cl4 | 19.672 | 8 | −54.35532 |  | 0.0013 |
| VASP | r2scan+rvv10 (spin) | 500 | Ni1Cl2 | 19.672 | 16 | −27.17627 |  | 0.0001 |
| VASP | r2scan+rvv10 (spin) | 500 | Ni2Cl4 | 19.672 | 21 | −54.31431 |  | 0.0327 |
| VASP | r2scan+rvv10 (spin) | 500 | Ni1Cl2 | 19.672 | 20 | −27.17695 |  | 0.0000 |
| VASP | r2scan+rvv10 (spin) | 500 | Ni4Cl8 | 19.672 | 5 | −108.70873 |  | 0.0063 |
| VASP | r2scan+rvv10 (spin) | 500 | Ni1Cl2 | 19.672 | 17 | −27.17619 |  | 0.0001 |
| VASP | r2scan+rvv10 (spin) | 600 | Ni1Cl2 | 19.672 | 49 | −27.21200 | 0.078 | 0.0010 |
| VASP | r2scan+rvv10 (spin) | 500 | Zn2Cl4 | 25.103 | 9 | −48.35465 |  | 0.0383 |
| VASP | r2scan+rvv10 | 600 | Zn2Cl4 | 23.543 | 6 | −48.38713 | 0.011 | 0.0022 |
| VASP | r2scan+rvv10 | 600 | Zn2Cl4 | 23.543 | 24 | −48.38867 | 0.087 | 0.0029 |
| VASP | r2scan+rvv10 (spin) | 500 | Ni2Cl4 | 21.002 | 14 | −53.88133 |  | 0.4537 |
| VASP | r2scan+rvv10 (spin) | 600 | Ni2Cl4 | 19.612 | 13 | −54.42179 | 0.090 | 0.0096 |
| VASP | r2scan+rvv10 (spin) | 600 | Ni2Cl4 | 19.647 | 12 | −54.42086 | 0.012 | 0.0017 |
| VASP | r2scan+rvv10 | 500 | Ni2Cl4 | 19.647 | 15 | −51.39817 |  | 0.2495 |
| VASP | r2scan+rvv10 (spin) | 500 | Ni2Cl4 | 19.647 | 15 | −54.35224 |  | 0.0032 |
| VASP | r2scan+rvv10 (spin) | 500 | Ni2Cl4 | 19.647 | 15 | −54.31040 |  | 0.0292 |
| VASP | r2scan+rvv10 (spin) | 500 | Ni4Cl8 | 19.647 | 11 | −108.63902 |  | 0.0171 |
| VASP | r2scan+rvv10 (spin) | 500 | Ni2Cl4 | 19.647 | 18 | −54.35334 |  | 0.0021 |
| VASP | r2scan+rvv10 (spin) | 500 | Ni4Cl8 | 19.647 | 10 | −108.71392 |  | 0.0002 |
| VASP | r2scan+rvv10 (spin) | 500 | Ni2Cl4 | 19.647 | 18 | −54.35302 |  | 0.0032 |
| VASP | r2scan+rvv10 (spin) | 600 | Ni4Cl8 | 19.535 | 6 | −108.85327 | 0.022 | 0.0025 |
| VASP | r2scan+rvv10 (spin) | 600 | Ni2Cl4 | 19.647 | 52 | −54.42253 | 0.051 | 0.0028 |
| VASP | r2scan+rvv10 (spin) | 500 | Ni2Cl4 | 21.002 | 39 | −53.88188 |  | 0.4531 |
| VASP | r2scan+rvv10 (spin) | 500 | Ni2Cl4 | 21.002 | 39 | −53.84478 |  | 0.4427 |
| VASP | r2scan+rvv10 (spin) | 500 | Ni4Cl8 | 21.002 | 21 | −107.77174 |  | 0.4533 |
| VASP | r2scan+rvv10 (spin) | 500 | Ni2Cl4 | 21.002 | 39 | −53.88163 |  | 0.4532 |
| VASP | r2scan+rvv10 (spin) | 500 | Zn12Cl24 | 26.457 | 4 | −289.82861 |  | 0.0721 |
| VASP | r2scan+rvv10 | 600 | Zn12Cl24 | 23.896 | 3 | −290.23111 | 0.047 | 0.0148 |
| VASP | r2scan+rvv10 | 600 | Zn12Cl24 | 23.896 | 11 | −290.23550 | 0.094 | 0.0148 |
| VASP | r2scan+rvv10 (spin) | 500 | Mn2Ni1Cl6 | 24.417 | 12 | −91.94048 |  | 0.0284 |
| VASP | r2scan+rvv10 (spin) | 600 | Mn2Ni1Cl6 | 21.600 | 9 | −92.13136 | 0.018 | 0.0111 |
| VASP | r2scan+rvv10 (spin) | 600 | Mn2Ni1Cl6 | 21.564 | 9 | −92.13244 | 0.001 | 0.0052 |
| VASP | r2scan+rvv10 (spin) | 500 | Mn2Ni1Cl6 | 21.564 | 9 | −92.07556 |  | 0.0645 |
| VASP | r2scan+rvv10 (spin) | 500 | Mn2Ni1Cl6 | 21.564 | 9 | −92.06991 |  | 0.0104 |
| VASP | r2scan+rvv10 (spin) | 500 | Mn2Ni1Cl6 | 21.564 | 9 | −92.06835 |  | 0.0238 |
| VASP | r2scan+rvv10 (spin) | 500 | Mn4Ni2Cl12 | 21.564 | 10 | −184.13516 |  | 0.0353 |
| VASP | r2scan+rvv10 (spin) | 500 | Mn2Ni1Cl6 | 21.564 | 13 | −92.07008 |  | 0.0103 |
| VASP | r2scan+rvv10 (spin) | 600 | Mn2Ni1Cl6 | 21.564 | 36 | −92.13940 | 0.052 | 0.0523 |
| VASP | r2scan+rvv10 (spin) | 500 | Mn2Ni1Cl6 | 24.417 | 20 | −91.94127 |  | 0.0288 |
| VASP | r2scan+rvv10 (spin) | 500 | Mn2Ni1Cl6 | 24.417 | 20 | −91.94570 |  | 0.0640 |
| VASP | r2scan+rvv10 (spin) | 500 | Mn2Ni1Cl6 | 24.417 | 20 | −91.93952 |  | 0.0366 |
| VASP | r2scan+rvv10 (spin) | 500 | Cl4Cu3 | 20.841 | 8 | −59.62369 |  | 0.0148 |
| VASP | r2scan+rvv10 | 600 | Cl4Cu3 | 20.210 | 12 | −59.58396 | −0.015 | 0.0041 |
| VASP | r2scan+rvv10 (spin) | 500 | Cl4Cu3 | 20.210 | 18 | −59.60930 |  | 0.0197 |
| VASP | r2scan+rvv10 | 500 | Cl4Cu3 | 20.210 | 18 | −59.59861 |  | 0.0186 |
| VASP | r2scan+rvv10 (spin) | 500 | Cl4Cu3 | 20.210 | 18 | −59.60930 |  | 0.0210 |
| VASP | r2scan+rvv10 (spin) | 500 | Cl4Cu3 | 20.210 | 21 | −59.60930 |  | 0.0203 |
| VASP | r2scan+rvv10 (spin) | 600 | Cl4Cu3 | 20.210 | 48 | −59.61347 | 0.206 | 0.0221 |
| VASP | r2scan+rvv10 (spin) | 500 | Li4Zn2Cl8 | 19.526 | 3 | −104.60585 |  | 0.0166 |
| VASP | r2scan+rvv10 | 600 | Li4Zn2Cl8 | 19.246 | 3 | −104.64011 | −0.005 | 0.0003 |
| VASP | r2scan+rvv10 | 600 | Li4Zn2Cl8 | 19.246 | 8 | −104.64096 | 0.081 | 0.0013 |
| VASP | r2scan+rvv10 (spin) | 500 | Mn1Cl2 | 24.153 | 12 | −32.47800 |  | 0.0314 |
| VASP | r2scan+rvv10 (spin) | 600 | Mn1Cl2 | 22.518 | 12 | −32.50742 | 0.054 | 0.0186 |
| VASP | r2scan+rvv10 (spin) | 600 | Mn1Cl2 | 22.508 | 12 | −32.50737 | −0.003 | 0.0010 |
| VASP | r2scan+rvv10 (spin) | 500 | Mn2Cl4 | 22.508 | 13 | −64.99247 |  | 0.0132 |
| VASP | r2scan+rvv10 (spin) | 500 | Mn1Cl2 | 22.508 | 14 | −32.49392 |  | 0.0041 |
| VASP | r2scan+rvv10 (spin) | 500 | Mn1Cl2 | 22.508 | 12 | −32.49305 |  | 0.0042 |
| VASP | r2scan+rvv10 (spin) | 500 | Mn2Cl4 | 22.508 | 7 | −64.98949 |  | 0.0034 |
| VASP | r2scan+rvv10 (spin) | 500 | Mn2Cl4 | 22.508 | 16 | −64.99250 |  | 0.0136 |
| VASP | r2scan+rvv10 (spin) | 600 | Mn1Cl2 | 22.508 | 40 | −32.50825 | 0.138 | 0.0011 |
| VASP | r2scan+rvv10 (spin) | 500 | Li4Mn2Cl8 | 20.534 | 6 | −121.10036 |  | 0.0336 |
| VASP | r2scan+rvv10 (spin) | 600 | Li4Mn2Cl8 | 20.023 | 6 | −121.16934 | 0.046 | 0.0067 |
| VASP | r2scan+rvv10 (spin) | 500 | Li4Mn2Cl8 | 20.023 | 6 | −121.12301 |  | 0.0290 |
| VASP | r2scan+rvv10 (spin) | 500 | Li4Mn2Cl8 | 20.023 | 6 | −121.11964 |  | 0.0306 |
| VASP | r2scan+rvv10 (spin) | 500 | Li8Mn4Cl16 | 20.023 | 5 | −242.24876 |  | 0.0202 |
| VASP | r2scan+rvv10 (spin) | 600 | Li4Mn2Cl8 | 20.023 | 17 | −121.17316 | 0.084 | 0.0162 |
| VASP | r2scan+rvv10 (spin) | 500 | Mn4Cl8 | 23.722 | 3 | −129.93133 |  | 0.0177 |
| VASP | r2scan+rvv10 (spin) | 600 | Mn4Cl8 | 22.774 | 3 | −130.01272 | 0.055 | 0.0038 |
| VASP | r2scan+rvv10 (spin) | 500 | Mn4Cl8 | 22.774 | 5 | −129.97544 |  | 0.0169 |
| VASP | r2scan+rvv10 (spin) | 500 | Mn4Cl8 | 22.774 | 3 | −129.96107 |  | 0.0038 |
| VASP | r2scan+rvv10 (spin) | 500 | Mn8Cl16 | 22.774 | 4 | −259.92936 |  | 0.0564 |
| VASP | r2scan+rvv10 (spin) | 600 | Mn4Cl8 | 22.774 | 13 | −130.02941 | 0.044 | 0.0160 |
| VASP | r2scan+rvv10 (spin) | 500 | Li2Cl4Ni1 | 18.806 | 12 | −55.20348 |  | 0.0496 |
| VASP | r2scan+rvv10 (spin) | 600 | Li2Cl4Ni1 | 18.052 | 11 | −55.26857 | 0.083 | 0.0074 |
| VASP | r2scan+rvv10 | 500 | Li2Cl4Ni1 | 18.052 | 11 | −53.64168 |  | 0.1652 |
| VASP | r2scan+rvv10 (spin) | 500 | Li2Cl4Ni1 | 18.052 | 11 | −55.22123 |  | 0.0079 |
| VASP | r2scan+rvv10 (spin) | 500 | Li4Cl8Ni2 | 18.052 | 6 | −110.42460 |  | 0.0138 |
| VASP | r2scan+rvv10 (spin) | 500 | Li4Cl8Ni2 | 18.052 | 8 | −110.45329 |  | 0.0043 |
| VASP | r2scan+rvv10 (spin) | 600 | Li2Cl4Ni1 | 18.052 | 33 | −55.26893 | 0.166 | 0.0080 |
| VASP | r2scan+rvv10 (spin) | 500 | Li2Cl6Mn2 | 20.529 | 5 | −92.95904 |  | 0.0451 |
| VASP | r2scan+rvv10 (spin) | 600 | Li2Cl6Mn2 | 20.076 | 4 | −93.01507 | −0.002 | 0.0128 |
| VASP | r2scan+rvv10 (spin) | 500 | Li2Cl6Mn2 | 20.076 | 5 | −92.97960 |  | 0.0104 |
| VASP | r2scan+rvv10 (spin) | 500 | Li2Cl6Mn2 | 20.076 | 5 | −92.97579 |  | 0.0096 |
| VASP | r2scan+rvv10 (spin) | 500 | Li4Cl12Mn4 | 20.076 | 4 | −185.95401 |  | 0.0085 |
| VASP | r2scan+rvv10 (spin) | 500 | Li2Cl6Mn2 | 20.076 | 8 | −92.97350 |  | 0.0094 |
| VASP | r2scan+rvv10 (spin) | 600 | Li2Cl6Mn2 | 20.076 | 19 | −93.02011 | 0.074 | 0.0132 |
| VASP | r2scan+rvv10 (spin) | 500 | Cu4Li2Cl8 | 18.862 | 10 | −112.12367 |  | 0.1153 |
| VASP | r2scan+rvv10 (spin) | 600 | Cu4Li2Cl8 | 18.597 | 10 | −112.15430 | 0.020 | 0.0050 |
| VASP | r2scan+rvv10 (spin) | 600 | Cu4Li2Cl8 | 18.597 | 34 | −112.15460 | 0.035 | 0.0048 |
| VASP | r2scan+rvv10 | 500 | Cu4Li2Cl8 | 18.597 | 14 | −111.89603 |  | 0.1055 |
| VASP | r2scan+rvv10 (spin) | 500 | Cu4Li2Cl8 | 18.597 | 14 | −112.14172 |  | 0.0052 |
| VASP | r2scan+rvv10 (spin) | 500 | Cu4Li2Cl8 | 18.597 | 14 | −112.14172 |  | 0.0041 |
| VASP | r2scan+rvv10 (spin) | 500 | Cu4Li2Cl8 | 18.597 | 14 | −112.12825 |  | 0.0262 |
| VASP | r2scan+rvv10 (spin) | 500 | Cu8Li4Cl16 | 18.597 | 11 | −224.27354 |  | 0.0241 |
| VASP | r2scan+rvv10 (spin) | 500 | Cu4Li2Cl8 | 18.597 | 17 | −112.14204 |  | 0.0056 |
| VASP | r2scan+rvv10 (spin) | 600 | Cu4Li2Cl8 | 18.597 | 24 | −112.15414 | 0.041 | 0.0050 |
